# A swap for F1-1: CsRbTlCoCl6

Its self-consistent runs, the preliminary ones and those for corrections included. Energies and band edges depend on the cutoff and k-points, and different programs and functionals share no zero. A gap that is reported also takes in k-points off these meshes
| Program | Functional | Cutoff (eV) | Cell | Å³/atom | k-points | Energy (eV) | Band edges on its mesh (eV) | Pressure (GPa) | Largest force (eV/Å) |
| --- | --- | --- | --- | --- | --- | --- | --- | --- | --- |
| Our DFT code | r2scan+rvv10 (spin) | 500 | Cs4Rb4Tl4Co4Cl24 | 29.682 | 7 | −128235.52864 | 3.4946 4.7557 | 0.011 | 0.0326 |
| Our DFT code | r2scan+rvv10 (spin) | 500 | Cs4Rb4Tl4Co4Cl24 | 29.655 | 7 | −128235.53154 | 3.4938 4.7776 | −0.000 | 0.0013 |
| Our DFT code | r2scan+rvv10 (spin) | 500 | Cs4Rb4Tl4Co4Cl24 | 29.655 | 19 | −128235.53160 | 3.4997 4.7776 | −0.000 | 0.0013 |
| Our DFT code | r2scan+rvv10 (spin) | 500 | Rb8Cs8Tl8Co8Cl48 | 29.655 | 3 | −256471.04619 | 3.5128 4.7818 | −0.003 | 0.0111 |
| Our DFT code | r2scan+rvv10 (spin) | 500 | Cs8Tl8Rb8Co8Cl48 | 29.655 | 3 | −256471.04082 | 3.5855 4.7804 | −0.008 | 0.0199 |
| Our DFT code | r2scan+rvv10 (spin) | 500 | Rb8Cs8Tl8Co8Cl48 | 29.655 | 3 | −256471.02393 | 3.5155 4.7796 | −0.012 | 0.0127 |
| Our DFT code | r2scan+rvv10 (spin) | 500 | Cs4Rb4Tl4Co4Cl24 | 29.655 | 10 | −128235.53157 | 3.5013 4.7776 | −0.001 | 0.0013 |
| Our DFT code | r2scan+rvv10 (spin) | 500 | Cs4Rb4Tl4Co4Cl24 | 29.655 | 19 | −128235.53160 | 3.4997 4.7776 |  |  |
| Our DFT code | r2scan+rvv10 (spin) | 500 | Cs4Rb4Tl4Co4Cl24 | 29.655 | 6 | −128235.53155 | 3.5013 4.7775 | −0.000 | 0.0013 |
| Our DFT code | r2scan+rvv10 (spin) | 500 | Rb8Cs8Tl8Co8Cl48 | 29.655 | 6 | −256471.04618 | 3.5127 4.7818 | −0.003 | 0.0110 |
| Our DFT code | r2scan+rvv10 (spin) | 500 | Cs8Tl8Rb8Co8Cl48 | 29.655 | 6 | −256471.04088 | 3.5855 4.7804 | −0.008 | 0.0198 |
| Our DFT code | r2scan+rvv10 (spin) | 500 | Rb8Cs8Tl8Co8Cl48 | 29.655 | 6 | −256471.02399 | 3.5155 4.7796 | −0.012 | 0.0125 |
| Our DFT code | r2scan+rvv10 (spin) | 500 | Cs8Rb8Tl8Co8Cl48 | 29.655 | 3 | −256471.06272 | 3.5015 4.7804 | 0.001 | 0.0048 |
